# A search for the voltage window for S8: Bi3SbW3I32

Its self-consistent runs, the preliminary ones and those for corrections included. Energies and band edges depend on the cutoff and k-points, and different programs and functionals share no zero
| Program | Functional | Cutoff (eV) | Cell | Å³/atom | k-points | Energy (eV) | Pressure (GPa) | Largest force (eV/Å) |
| --- | --- | --- | --- | --- | --- | --- | --- | --- |
| VASP | r2scan+rvv10 (spin) | 500 | Bi2I6 | 45.795 | 4 | −265.84013 |  | 0.0182 |
| VASP | r2scan+rvv10 | 600 | Bi2I6 | 43.765 | 4 | −265.86075 | 0.008 | 0.0014 |
| VASP | r2scan+rvv10 | 600 | Bi2I6 | 43.765 | 14 | −265.89351 | −0.075 | 0.0203 |
| VASP | r2scan+rvv10 (spin) | 500 | Sb2I6 | 43.775 | 4 | −199.60523 |  | 0.0368 |
| VASP | r2scan+rvv10 | 600 | Sb2I6 | 41.513 | 4 | −199.65513 | −0.008 | 0.0023 |
| VASP | r2scan+rvv10 | 600 | Sb2I6 | 41.513 | 14 | −199.65656 | −0.012 | 0.0052 |
| VASP | r2scan+rvv10 (spin) | 500 | I28W12 | 39.461 | 3 | −1326.93470 |  | 0.1435 |
| VASP | r2scan+rvv10 | 600 | I28W12 | 35.588 | 2 | −1327.48068 | 0.031 | 0.0164 |
| VASP | r2scan+rvv10 | 600 | I28W12 | 35.570 | 3 | −1327.52209 | 0.028 | 0.0330 |
| VASP | r2scan+rvv10 (spin) | 500 | I28W12 | 35.570 | 3 | −1327.39519 |  | 0.0319 |
| VASP | r2scan+rvv10 | 500 | I28W12 | 35.570 | 3 | −1327.39520 |  | 0.0326 |
| VASP | r2scan+rvv10 | 600 | I28W12 | 35.570 | 8 | −1327.53873 | 0.008 | 0.0524 |
| VASP | r2scan+rvv10 (spin) | 500 | Bi2Li2I8 | 38.172 | 8 | −328.27543 |  | 0.0302 |
| VASP | r2scan+rvv10 | 600 | Bi2Li2I8 | 37.807 | 6 | −328.23954 | 0.014 | 0.0055 |
| VASP | r2scan+rvv10 | 600 | Bi2Li2I8 | 37.807 | 20 | −328.30192 | −0.087 | 0.0232 |
| VASP | r2scan+rvv10 (spin) | 500 | Bi1I6Sb1 | 44.889 | 7 | −232.70914 |  | 0.0393 |
| VASP | r2scan+rvv10 | 600 | Bi1I6Sb1 | 42.667 | 6 | −232.76162 | 0.016 | 0.0069 |
| VASP | r2scan+rvv10 | 600 | Bi1I6Sb1 | 42.667 | 24 | −232.75521 | 0.008 | 0.0222 |
